# Self-consistent phonons for S3: K3CrB2O6

Its self-consistent runs, the preliminary ones and those for corrections included. Energies and band edges depend on the cutoff and k-points, and different programs and functionals share no zero. A gap that is reported also takes in k-points off these meshes
| Program | Functional | Cutoff (eV) | Cell | Å³/atom | k-points | Energy (eV) | Band edges on its mesh (eV) | Pressure (GPa) | Largest force (eV/Å) |
| --- | --- | --- | --- | --- | --- | --- | --- | --- | --- |
| Our DFT code | r2scan+rvv10 (spin) | 500 | K6Cr2B4O12 | 13.394 | 12 | −23484.95227 | 6.0434 9.3694 | 0.117 | 0.0527 |
| Our DFT code | r2scan+rvv10 (spin) | 500 | K6Cr2B4O12 | 13.416 | 12 | −23484.95281 | 6.0344 9.3611 | −0.002 | 0.0066 |
| Our DFT code | r2scan+rvv10 (spin) | 500 | K6Cr2B4O12 | 13.416 | 37 | −23484.95278 | 6.0353 9.3674 | −0.002 | 0.0066 |
| Our DFT code | r2scan+rvv10 (spin) | 500 | K6Cr2B4O12 | 13.416 | 12 | −23484.95282 | 6.0352 9.3742 | −0.002 | 0.0066 |
| Our DFT code | r2scan+rvv10 (spin) | 500 | K18Cr6B12O36 | 13.937 | 4 | −70445.63426 | 6.2285 8.0285 | 2.119 | 6.2306 |
| Our DFT code | r2scan+rvv10 (spin) | 500 | K18Cr6B12O36 | 13.937 | 4 | −70446.14456 | 5.9265 8.3562 | −0.756 | 4.3549 |
| Our DFT code | r2scan+rvv10 (spin) | 500 | K18Cr6B12O36 | 13.937 | 4 | −70446.19793 | 6.2306 8.5913 | −1.361 | 5.6715 |
| Our DFT code | r2scan+rvv10 (spin) | 500 | K18Cr6B12O36 | 13.937 | 4 | −70445.87860 | 5.9164 8.0239 | −0.901 | 7.0248 |
| Our DFT code | r2scan+rvv10 (spin) | 500 | K18Cr6B12O36 | 13.937 | 4 | −70445.47585 | 5.9853 7.9158 | −1.973 | 4.7630 |
| Our DFT code | r2scan+rvv10 (spin) | 500 | K18Cr6B12O36 | 13.937 | 4 | −70446.70723 | 6.1384 8.2695 | 0.491 | 10.7789 |
| Our DFT code | r2scan+rvv10 (spin) | 500 | K18Cr6B12O36 | 13.937 | 4 | −70447.43902 | 6.0037 8.4022 | 1.261 | 6.6318 |
| Our DFT code | r2scan+rvv10 (spin) | 500 | K18Cr6B12O36 | 13.937 | 4 | −70444.03251 | 6.2238 8.0366 | 1.000 | 6.2762 |
| Our DFT code | r2scan+rvv10 (spin) | 500 | K18Cr6B12O36 | 13.937 | 4 | −70446.13280 | 5.8956 8.2228 | −1.094 | 4.0299 |
| Our DFT code | r2scan+rvv10 (spin) | 500 | K18Cr6B12O36 | 13.937 | 4 | −70445.77539 | 6.1212 8.1624 | −0.354 | 7.2254 |
| Our DFT code | r2scan+rvv10 (spin) | 500 | K18Cr6B12O36 | 13.937 | 4 | −70445.96362 | 5.9587 8.1410 | −0.940 | 5.1702 |
| Our DFT code | r2scan+rvv10 (spin) | 500 | K18Cr6B12O36 | 13.937 | 4 | −70444.71134 | 5.9626 7.8019 | 0.003 | 11.3433 |
| Our DFT code | r2scan+rvv10 (spin) | 500 | K18Cr6B12O36 | 13.937 | 4 | −70445.46893 | 6.1667 8.0829 | −0.305 | 5.8831 |
| Our DFT code | r2scan+rvv10 (spin) | 500 | K18Cr6B12O36 | 13.937 | 4 | −70445.25484 | 5.9525 8.2592 | −0.152 | 5.9707 |
